# A shear to the peak of the stress for F1-1: Sr2CdSi6Pb3O18

Its self-consistent runs, the preliminary ones and those for corrections included. Energies and band edges depend on the cutoff and k-points, and different programs and functionals share no zero. A gap that is reported also takes in k-points off these meshes
| Program | Functional | Cutoff (eV) | Cell | Å³/atom | k-points | Energy (eV) | Band edges on its mesh (eV) | Pressure (GPa) | Largest force (eV/Å) |
| --- | --- | --- | --- | --- | --- | --- | --- | --- | --- |
| Our DFT code | r2scan+rvv10 | 500 | Sr4Pb6Cd2Si12O36 | 13.826 | 7 | −130441.27403 | 6.3005 10.5118 | −0.005 | 0.0033 |
| Our DFT code | r2scan+rvv10 | 500 | Sr4Pb6Cd2Si12O36 | 13.826 | 31 | −130441.27406 | 6.3167 10.4929 | −0.005 | 0.0033 |
| Our DFT code | r2scan+rvv10 | 500 | Sr4Pb6Cd2Si12O36 | 13.826 | 14 | −130441.26457 | 6.3116 10.4274 | 0.001 | 0.0020 |
| Our DFT code | r2scan+rvv10 | 500 | Sr4Pb6Cd2Si12O36 | 13.964 | 14 | −130441.22985 | 6.1460 10.2913 | −0.658 | 0.0009 |
| Our DFT code | r2scan+rvv10 | 500 | Sr4Pb6Cd2Si12O36 | 13.964 | 14 | −130441.22539 | 6.1453 10.2715 | −0.770 | 0.0007 |
| Our DFT code | r2scan+rvv10 | 500 | Sr4Pb6Cd2Si12O36 | 13.964 | 14 | −130441.23530 | 6.1858 10.2731 | −0.660 | 0.0012 |
| Our DFT code | r2scan+rvv10 | 500 | Sr4Pb6Cd2Si12O36 | 13.826 | 14 | −130441.25300 | 6.3125 10.4158 | 0.000 | 0.0006 |
| Our DFT code | r2scan+rvv10 | 500 | Sr4Pb6Cd2Si12O36 | 13.826 | 14 | −130441.25606 | 6.3071 10.4337 | −0.025 | 0.0015 |
| Our DFT code | r2scan+rvv10 | 500 | Sr4Pb6Cd2Si12O36 | 13.826 | 14 | −130441.26523 | 6.3164 10.4243 | −0.002 | 0.0027 |
| Our DFT code | r2scan+rvv10 | 500 | Sr4Pb6Cd2Si12O36 | 13.826 | 14 | −130441.26524 | 6.3168 10.4247 | −0.001 | 0.0020 |
| Our DFT code | r2scan+rvv10 | 500 | Sr4Pb6Cd2Si12O36 | 13.825 | 14 | −130441.13568 | 6.3114 10.3712 | 0.024 | 0.0012 |
| Our DFT code | r2scan+rvv10 | 500 | Sr4Pb6Cd2Si12O36 | 13.833 | 14 | −130441.13554 | 6.3050 10.3630 | −0.021 | 0.0020 |
| Our DFT code | r2scan+rvv10 | 500 | Sr4Pb6Cd2Si12O36 | 13.829 | 14 | −130441.13569 | 6.3081 10.3665 | −0.000 | 0.0019 |
| Our DFT code | r2scan+rvv10 | 500 | Sr4Pb6Cd2Si12O36 | 13.833 | 14 | −130440.84282 | 6.2915 10.3118 | 0.452 | 0.0013 |
| Our DFT code | r2scan+rvv10 | 500 | Sr4Pb6Cd2Si12O36 | 13.917 | 14 | −130440.86835 | 6.2150 10.2363 | 0.127 | 0.0012 |
| Our DFT code | r2scan+rvv10 | 500 | Sr4Pb6Cd2Si12O36 | 13.949 | 14 | −130440.87031 | 6.1858 10.2068 | 0.005 | 0.0021 |
| Our DFT code | r2scan+rvv10 | 500 | Sr4Pb6Cd2Si12O36 | 13.951 | 14 | −130440.87032 | 6.1850 10.2059 | 0.002 | 0.0008 |
| Our DFT code | r2scan+rvv10 | 500 | Sr4Pb6Cd2Si12O36 | 13.828 | 14 | −130441.21924 | 6.3125 10.3961 | −0.002 | 0.0019 |
| Our DFT code | r2scan+rvv10 | 500 | Sr4Pb6Cd2Si12O36 | 13.890 | 14 | −130440.98979 | 6.2454 10.2965 | 0.045 | 0.0014 |
| Our DFT code | r2scan+rvv10 | 500 | Sr4Pb6Cd2Si12O36 | 13.898 | 14 | −130440.99029 | 6.2390 10.2898 | 0.026 | 0.0020 |
| Our DFT code | r2scan+rvv10 | 500 | Sr4Pb6Cd2Si12O36 | 13.906 | 14 | −130440.99041 | 6.2314 10.2826 | −0.001 | 0.0020 |
| Our DFT code | r2scan+rvv10 | 500 | Sr4Pb6Cd2Si12O36 | 13.829 | 14 | −130441.18198 | 6.3102 10.3809 | −0.003 | 0.0017 |
| Our DFT code | r2scan+rvv10 | 500 | Sr4Pb6Cd2Si12O36 | 13.868 | 14 | −130441.05930 | 6.2685 10.3230 | −0.112 | 0.0012 |
| Our DFT code | r2scan+rvv10 | 500 | Sr4Pb6Cd2Si12O36 | 13.847 | 14 | −130441.06094 | 6.2878 10.3391 | −0.044 | 0.0021 |
| Our DFT code | r2scan+rvv10 | 500 | Sr4Pb6Cd2Si12O36 | 13.833 | 14 | −130441.06127 | 6.3004 10.3504 | 0.009 | 0.0011 |
| Our DFT code | r2scan+rvv10 | 500 | Sr4Pb6Cd2Si12O36 | 13.836 | 14 | −130441.06127 | 6.2985 10.3486 | 0.001 | 0.0020 |
